# Thermoelectric transport: CsNa5O3, polymorph S3

The nominal charges in CsNa5O3 are Cs +1, Na +1 and O -2.

Seebeck coefficient from the bands alone at 300 K, by net doping, for S3 with a gap of 3.98 eV, and for each other ordering listed with its own gap, in μV/K (VASP, r²SCAN with spin–orbit coupling; BoltzTraP2; ± is the largest change with a tenth of the k-points left out)
| State | Carriers | 10¹⁸ per cm³ | 10¹⁹ | 10²⁰ | 10¹⁹, with the rate following the density of states |
| --- | --- | --- | --- | --- | --- |
| S3 | electrons | −442 | −245 ± 1 | −66 | −231 |
| S2 | electrons | −441 | −243 ± 1 | −65 | −229 |

Flat bands
The holes of S3 have a mass over 30, so a band's Seebeck coefficient doesn't apply to them.

No power factor or zT
Neither is given for holes and electrons in S3 and S2, since their scattering wasn't calculated.
